# A shear to the peak of the stress for F2-1: Sn4B6Pb5O18

Its self-consistent runs, the preliminary ones and those for corrections included. Energies and band edges depend on the cutoff and k-points, and different programs and functionals share no zero. A gap that is reported also takes in k-points off these meshes
| Program | Functional | Cutoff (eV) | Cell | Å³/atom | k-points | Energy (eV) | Band edges on its mesh (eV) | Pressure (GPa) | Largest force (eV/Å) |
| --- | --- | --- | --- | --- | --- | --- | --- | --- | --- |
| Our DFT code | r2scan+rvv10 | 500 | Pb5Sn4B6O18 | 15.863 | 13 | −94918.71746 | 6.2178 8.3546 | 0.001 | 0.0031 |
| Our DFT code | r2scan+rvv10 | 500 | Pb5Sn4B6O18 | 15.863 | 50 | −94918.71754 | 6.2741 8.3238 | 0.001 | 0.0031 |
| Our DFT code | r2scan+rvv10 | 500 | Pb5Sn4B6O18 | 15.863 | 16 | −94918.71438 | 6.2312 8.3190 | 0.044 | 0.0010 |
| Our DFT code | r2scan+rvv10 | 500 | Pb5Sn4B6O18 | 16.022 | 16 | −94918.70164 | 6.0903 8.2244 | −0.313 | 0.0004 |
| Our DFT code | r2scan+rvv10 | 500 | Pb5Sn4B6O18 | 16.022 | 16 | −94918.70721 | 6.1154 8.2182 | −0.273 | 0.0017 |
| Our DFT code | r2scan+rvv10 | 500 | Pb5Sn4B6O18 | 16.022 | 16 | −94918.71108 | 6.0754 8.2312 | −0.119 | 0.0009 |
| Our DFT code | r2scan+rvv10 | 500 | Pb5Sn4B6O18 | 15.863 | 16 | −94918.70445 | 6.2204 8.3246 | 0.017 | 0.0012 |
| Our DFT code | r2scan+rvv10 | 500 | Pb5Sn4B6O18 | 15.863 | 16 | −94918.71288 | 6.2304 8.3213 | 0.050 | 0.0011 |
| Our DFT code | r2scan+rvv10 | 500 | Pb5Sn4B6O18 | 15.881 | 16 | −94918.71572 | 6.2318 8.3018 | 0.021 | 0.0007 |
| Our DFT code | r2scan+rvv10 | 500 | Pb5Sn4B6O18 | 15.886 | 16 | −94918.71644 | 6.2479 8.2949 | 0.001 | 0.0006 |
| Our DFT code | r2scan+rvv10 | 500 | Pb5Sn4B6O18 | 15.895 | 16 | −94918.70935 | 6.2371 8.2945 | −0.233 | 0.0011 |
| Our DFT code | r2scan+rvv10 | 500 | Pb5Sn4B6O18 | 15.874 | 16 | −94918.71680 | 6.2592 8.3025 | 0.004 | 0.0013 |
| Our DFT code | r2scan+rvv10 | 500 | Pb5Sn4B6O18 | 15.874 | 16 | −94918.71681 | 6.2587 8.3024 | −0.000 | 0.0004 |
